# Excerpts of the magnetic runs: Sr2Eu2MnMo12Pb7O36 (part 3 of 3)

These runs are our DFT code's, and start from VASP's structure. Unless another functional is named they are based on r²SCAN, with a Hubbard U where the polymorph has one.

The nominal charges in Sr2Eu2MnMo12Pb7O36 are Sr +2, Eu +2, Mn +2, Mo +4, Pb +2 and O -2.

Our DFT code, linear response in r²SCAN+U, polymorph S414, in the lowest state of an earlier search, with U in = Eu 4.0 eV, Mn 4.0 eV, Mo 4.0 eV, cell repeated 1×1×1
Crystal: 60 atoms, lattice volume = 795.818 Å³
Mn (atom 36 and its equivalents): n₀ = 5.2411, χ₀ = -0.0736 eV⁻¹, χ = -0.0563 eV⁻¹, U = 4.181 eV
Mo (atom 39 and its equivalents): n₀ = 4.3130, χ₀ = -0.5103 eV⁻¹, χ = -0.1824 eV⁻¹, U = 3.451 eV
Mo (atom 40 and its equivalents): n₀ = 4.2688, χ₀ = -0.7863 eV⁻¹, χ = -0.1884 eV⁻¹, U = 3.628 eV
Mo (atom 41 and its equivalents): n₀ = 4.2415, χ₀ = -0.5194 eV⁻¹, χ = -0.1819 eV⁻¹, U = 3.508 eV
Mo (atom 42 and its equivalents): n₀ = 4.3404, χ₀ = -0.5055 eV⁻¹, χ = -0.1740 eV⁻¹, U = 3.100 eV
Mo (atom 43 and its equivalents): n₀ = 4.2585, χ₀ = -0.4931 eV⁻¹, χ = -0.1819 eV⁻¹, U = 3.426 eV
Mo (atom 44 and its equivalents): n₀ = 4.3881, χ₀ = -0.3656 eV⁻¹, χ = -0.1648 eV⁻¹, U = 3.289 eV
Mo (atom 45 and its equivalents): n₀ = 4.3756, χ₀ = -0.4564 eV⁻¹, χ = -0.1772 eV⁻¹, U = 3.387 eV
Mo (atom 46 and its equivalents): n₀ = 4.2915, χ₀ = -0.5239 eV⁻¹, χ = -0.1824 eV⁻¹, U = 3.470 eV
Mo (atom 47 and its equivalents): n₀ = 4.1779, χ₀ = -0.5892 eV⁻¹, χ = -0.1875 eV⁻¹, U = 3.599 eV
Mo (atom 48 and its equivalents): n₀ = 4.2898, χ₀ = -0.9828 eV⁻¹, χ = -0.1855 eV⁻¹, U = 3.826 eV
Mo (atom 49 and its equivalents): n₀ = 4.2797, χ₀ = -0.5846 eV⁻¹, χ = -0.1892 eV⁻¹, U = 3.533 eV
Mo (atom 50 and its equivalents): n₀ = 4.3094, χ₀ = -0.5258 eV⁻¹, χ = -0.1821 eV⁻¹, U = 3.493 eV
Eu (atom 51 and its equivalents): n₀ = 6.3268, χ₀ = -1.9085 eV⁻¹, χ = -0.1433 eV⁻¹, U = 5.773 eV
Eu (atom 52 and its equivalents): n₀ = 6.4221, χ₀ = -1.9091 eV⁻¹, χ = -0.1398 eV⁻¹, U = 5.831 eV

Our DFT code, linear response in r²SCAN+U, polymorph S414, in the lowest state of an earlier search, with U in = Eu 5.8 eV, Mn 4.18 eV, Mo 3.48 eV, cell repeated 1×1×1
Crystal: 60 atoms, lattice volume = 795.818 Å³
Mn (atom 36 and its equivalents): n₀ = 5.2377, χ₀ = -0.0718 eV⁻¹, χ = -0.0551 eV⁻¹, U = 4.201 eV
Mo (atom 39 and its equivalents): n₀ = 4.3351, χ₀ = -0.5648 eV⁻¹, χ = -0.1856 eV⁻¹, U = 3.520 eV
Mo (atom 40 and its equivalents): n₀ = 4.3385, χ₀ = -0.5630 eV⁻¹, χ = -0.1859 eV⁻¹, U = 3.536 eV
Mo (atom 41 and its equivalents): n₀ = 4.2603, χ₀ = -0.6092 eV⁻¹, χ = -0.1869 eV⁻¹, U = 3.615 eV
Mo (atom 42 and its equivalents): n₀ = 4.4032, χ₀ = -0.6109 eV⁻¹, χ = -0.1731 eV⁻¹, U = 3.645 eV
Mo (atom 43 and its equivalents): n₀ = 4.2978, χ₀ = -0.6109 eV⁻¹, χ = -0.1883 eV⁻¹, U = 3.576 eV
Mo (atom 44 and its equivalents): n₀ = 4.4018, χ₀ = -0.4009 eV⁻¹, χ = -0.1710 eV⁻¹, U = 3.298 eV
Mo (atom 45 and its equivalents): n₀ = 4.3854, χ₀ = -0.5011 eV⁻¹, χ = -0.1822 eV⁻¹, U = 3.409 eV
Mo (atom 46 and its equivalents): n₀ = 4.3079, χ₀ = -0.5496 eV⁻¹, χ = -0.1846 eV⁻¹, U = 3.488 eV
Mo (atom 47 and its equivalents): n₀ = 4.2053, χ₀ = -0.5981 eV⁻¹, χ = -0.1897 eV⁻¹, U = 3.548 eV
Mo (atom 48 and its equivalents): n₀ = 4.3471, χ₀ = -0.5757 eV⁻¹, χ = -0.1846 eV⁻¹, U = 3.604 eV
Mo (atom 49 and its equivalents): n₀ = 4.2866, χ₀ = -0.6089 eV⁻¹, χ = -0.1923 eV⁻¹, U = 3.503 eV
Mo (atom 50 and its equivalents): n₀ = 4.3219, χ₀ = -0.5512 eV⁻¹, χ = -0.1844 eV⁻¹, U = 3.507 eV
Eu (atom 51 and its equivalents): n₀ = 6.0522, χ₀ = -0.0697 eV⁻¹, χ = -0.0473 eV⁻¹, U = 6.771 eV
Eu (atom 52 and its equivalents): n₀ = 6.1754, χ₀ = -1.2639 eV⁻¹, χ = -0.1368 eV⁻¹, U = 6.251 eV

Our DFT code, linear response in r²SCAN+U, polymorph S414, in the lowest state of the search below, with U in = Eu 6.51 eV, Mn 4.2 eV, Mo 3.52 eV, cell repeated 1×1×1
Crystal: 60 atoms, lattice volume = 795.818 Å³
Mn (atom 36 and its equivalents): n₀ = 5.2380, χ₀ = -0.0709 eV⁻¹, χ = -0.0550 eV⁻¹, U = 4.084 eV
Mo (atom 39 and its equivalents): n₀ = 4.3379, χ₀ = -0.5684 eV⁻¹, χ = -0.1861 eV⁻¹, U = 3.521 eV
Mo (atom 40 and its equivalents): n₀ = 4.3364, χ₀ = -0.5441 eV⁻¹, χ = -0.1853 eV⁻¹, U = 3.457 eV
Mo (atom 41 and its equivalents): n₀ = 4.2547, χ₀ = -0.5673 eV⁻¹, χ = -0.1850 eV⁻¹, U = 3.560 eV
Mo (atom 42 and its equivalents): n₀ = 4.4152, χ₀ = -0.4141 eV⁻¹, χ = -0.1722 eV⁻¹, U = 3.293 eV
Mo (atom 43 and its equivalents): n₀ = 4.2765, χ₀ = -0.5277 eV⁻¹, χ = -0.1849 eV⁻¹, U = 3.451 eV
Mo (atom 44 and its equivalents): n₀ = 4.4022, χ₀ = -0.3956 eV⁻¹, χ = -0.1707 eV⁻¹, U = 3.266 eV
Mo (atom 45 and its equivalents): n₀ = 4.3838, χ₀ = -0.4961 eV⁻¹, χ = -0.1820 eV⁻¹, U = 3.398 eV
Mo (atom 46 and its equivalents): n₀ = 4.3049, χ₀ = -0.5471 eV⁻¹, χ = -0.1844 eV⁻¹, U = 3.485 eV
Mo (atom 47 and its equivalents): n₀ = 4.2052, χ₀ = -0.5936 eV⁻¹, χ = -0.1898 eV⁻¹, U = 3.534 eV
Mo (atom 48 and its equivalents): n₀ = 4.3507, χ₀ = -0.5456 eV⁻¹, χ = -0.1845 eV⁻¹, U = 3.470 eV
Mo (atom 49 and its equivalents): n₀ = 4.2863, χ₀ = -0.6082 eV⁻¹, χ = -0.1927 eV⁻¹, U = 3.491 eV
Mo (atom 50 and its equivalents): n₀ = 4.3205, χ₀ = -0.5483 eV⁻¹, χ = -0.1845 eV⁻¹, U = 3.490 eV
Eu (atom 51 and its equivalents): n₀ = 6.0420, χ₀ = -0.0370 eV⁻¹, χ = -0.0346 eV⁻¹, U = 1.866 eV
Eu (atom 52 and its equivalents): n₀ = 6.0344, χ₀ = -0.1807 eV⁻¹, χ = -0.0499 eV⁻¹, U = 14.448 eV



Occupation-matrix control in r²SCAN+U, polymorph S414, Mn with 5 electrons: 5 of 5 starts converged (the shell has 1 high-spin filling), and the lowest 5 are listed. Heights are counted from the state that the search began with, which lies below them all
start                        above lowest (eV an ion)  gap (eV)  moments (μB)
↑ z2 xz yz x2-y2 xy, ↓ none  0.0670                    0.34      Mn +3.99 Mo |m| 0.00 to 1.29 Eu +5.92,+5.93
↑ z2 xz yz xy, ↓ yz          1.9832                    0.25      Mn +2.48 Mo |m| 0.05 to 1.28 Eu +5.92,+5.93
↑ xz yz xy, ↓ xz yz          2.0210                    0.38      Mn +0.85 Mo |m| 0.05 to 1.28 Eu +5.92,+5.93
↑ z2 xz yz xy, ↓ xy          2.0988                    0.32      Mn +2.42 Mo |m| 0.01 to 1.28 Eu +5.92,+5.93
↑ xz yz xy, ↓ yz xy          3.1587                    0.36      Mn +0.83 Mo |m| 0.00 to 1.28 Eu +5.92,+5.94

Occupation-matrix control in r²SCAN+U, polymorph S414, Mo with 2 electrons on four of the cell's twelve Mo ions, over which the whole cell's energy is shared, while the others start as they last ended: 12 of 12 starts converged (the shell has 10 high-spin fillings), and the lowest 10 are listed
start               above lowest (eV an ion)  gap (eV)  moments (μB)
↑ yz x2-y2, ↓ none  0.0000                    0.34      Mn +3.99 Mo |m| 0.06 to 1.29 Eu +5.92,+5.93
↑ z2 yz, ↓ none     0.0000                    0.34      Mn +3.99 Mo |m| 0.07 to 1.29 Eu +5.92,+5.93
↑ xz yz, ↓ none     0.0025                    0.35      Mn +3.99 Mo |m| 0.06 to 1.29 Eu +5.92,+5.93
↑ xy, ↓ xy          0.0816                    0.28      Mn +3.99 Mo |m| 0.02 to 1.27 Eu +5.92,+6.64
↑ yz xy, ↓ none     0.1169                    0.35      Mn +3.99 Mo |m| 0.06 to 1.29 Eu +5.92,+5.93
↑ x2-y2 xy, ↓ none  0.1227                    0.34      Mn +3.99 Mo |m| 0.06 to 1.29 Eu +5.91,+5.93
↑ z2 xy, ↓ none     0.1227                    0.34      Mn +3.99 Mo |m| 0.06 to 1.29 Eu +5.91,+5.93
↑ xz, ↓ xz          0.1547                    0.33      Mn +3.99 Mo |m| 0.05 to 1.16 Eu +5.91,+5.92
↑ xz x2-y2, ↓ none  0.1653                    0.34      Mn +3.99 Mo |m| 0.05 to 1.15 Eu +5.92,+5.93
↑ z2 xz, ↓ none     0.1675                    0.33      Mn +3.99 Mo |m| 0.06 to 1.29 Eu +5.92,+5.93

Occupation-matrix control in r²SCAN+U, polymorph S414, Mo with 1 electrons on eight of the cell's twelve Mo ions, over which the whole cell's energy is shared, while the others start as they last ended: 5 of 5 starts converged (the shell has 5 high-spin fillings), and the lowest 5 are listed
start            above lowest (eV an ion)  gap (eV)  moments (μB)
↑ z2, ↓ none     0.0000                    0.34      Mn +3.99 Mo |m| 0.07 to 1.29 Eu +5.92,+5.93
↑ x2-y2, ↓ none  0.0010                    0.32      Mn +3.99 Mo |m| 0.16 to 1.29 Eu +5.92,+5.93
↑ yz, ↓ none     0.0638                    0.17      Mn +3.99 Mo |m| 0.08 to 1.30 Eu +5.93,+5.95
↑ xz, ↓ none     0.1582                    0.31      Mn +3.99 Mo |m| 0.10 to 1.29 Eu +5.92,+5.94
↑ xy, ↓ none     0.2323                    0.15      Mn +4.00 Mo |m| 0.06 to 1.36 Eu +5.94,+5.97

Occupation-matrix control in r²SCAN+U, polymorph S414, Eu with 6 electrons: 12 of 12 starts converged (its two orbital bases give 11 distinct high-spin fillings), and the lowest 10 are listed
start                                              above lowest (eV an ion)  gap (eV)  moments (μB)
↑ x3 y3 z3 x(y2-z2) y(z2-x2) z(x2-y2) xyz, ↓ none  0.0000                    0.23      Mn +4.00 Mo |m| 0.06 to 1.32 Eu +5.93,+5.95
↑ z3 xz2 yz2 z(x2-y2) xyz x(x2-3y2), ↓ none        0.0164                    0.34      Mn +3.99 Mo |m| 0.05 to 1.29 Eu +5.92,+5.93
↑ y3 z3 x(y2-z2) y(z2-x2) z(x2-y2) xyz, ↓ none     0.0164                    0.34      Mn +3.99 Mo |m| 0.06 to 1.29 Eu +5.92,+5.93
↑ x3 z3 x(y2-z2) y(z2-x2) z(x2-y2) xyz, ↓ none     0.0164                    0.34      Mn +3.99 Mo |m| 0.06 to 1.29 Eu +5.92,+5.93
↑ x3 y3 x(y2-z2) y(z2-x2) z(x2-y2) xyz, ↓ none     0.0164                    0.34      Mn +3.99 Mo |m| 0.05 to 1.29 Eu +5.92,+5.93
↑ z3 xz2 z(x2-y2) xyz x(x2-3y2) y(3x2-y2), ↓ none  0.0172                    0.36      Mn +3.99 Mo |m| 0.06 to 1.29 Eu +5.92,+5.92
↑ z3 xz2 yz2 z(x2-y2) xyz y(3x2-y2), ↓ none        0.0172                    0.36      Mn +3.99 Mo |m| 0.06 to 1.29 Eu +5.92,+5.92
↑ x3 y3 z3 x(y2-z2) z(x2-y2) xyz, ↓ none           0.0495                    0.33      Mn +3.99 Mo |m| 0.05 to 1.29 Eu +5.92,+5.91
↑ x3 y3 z3 x(y2-z2) y(z2-x2) xyz, ↓ none           0.0528                    0.34      Mn +3.99 Mo |m| 0.05 to 1.29 Eu +5.91,+5.91
↑ z3 yz2 z(x2-y2) xyz x(x2-3y2) y(3x2-y2), ↓ none  0.1343                    0.33      Mn +3.99 Mo |m| 0.01 to 1.29 Eu +5.92,+5.91

U-ramping in r²SCAN+U, polymorph S414
share of U  E (eV)         gap (eV)
0           -192127.71074  0.02
0.1         -192122.51994  0.018
0.2         -192117.36018  0.017
0.4         -192107.13235  0.017
0.6         -192097.05702  0.024
0.8         -192087.3535   0.09
1           -192078.21507  0.325

The routes to the ground state at that U, polymorph S414. Each is named for its start, which the run is free to leave. The fillings tried have the nominal charge's count of electrons, or one within an electron of it. Where none of them beat the state that the search began with, an element's lowest filling is that state's
route                          E (eV)         gap (eV)  moments (μB)
lowest of all                  -192078.22899  0.343     Mn +3.99 Mo |m| 0.06 to 1.29 Eu +5.92,+5.93
each element's lowest filling  -192077.72299  0.335     Mn +3.99 Mo |m| 0.06 to 1.29 Eu +5.91,+5.93
Our code's search              -192078.22899  0.343     Mn +3.99 Mo |m| 0.06 to 1.29 Eu +5.92,+5.93
U-ramping                      -192078.21507  0.325     Mn +3.99 Mo |m| 0.08 to 1.29 Eu +5.92,+5.94

Unlike fillings after relaxation of the cell and atoms in r²SCAN+U+D4, polymorph S414. The spin orders are calculated on filling 3
state      atoms  volume (Å³ an atom)  space group  E (eV)         gap (eV)  moments (μB)
filling 1  60     14.33                P1           -192089.5798   0.929     Mn +4.09 Mo |m| 0.01 to 1.74 Eu +5.90,+6.77
filling 2  60     14.33                P1           -192089.5798   0.929     Mn +4.09 Mo |m| 0.01 to 1.74 Eu +5.90,+6.77
filling 3  60     14.153               P1           -192090.02061  0.952     Mn +4.07 Mo |m| 0.00 to 1.72 Eu +5.89,+5.91

The same in HSE06+D4, polymorph S414
state      E (eV)         gap (eV)  moments (μB)
filling 3  -191841.075    0.62      Mn +4.00 Mo |m| 0.01 to 1.64 Eu +5.94,+5.99
filling 2  -191840.85531  0.379     O |m| 0.00 to 0.12 Mn +4.02 Mo |m| 0.03 to 1.65 Eu +6.04,+6.63

The primitive cell to which the supercells and wavevectors below refer, and its spins, polymorph S414
a =   8.0548   0.0074  -0.0891  (Å; length 8.055)
b =   3.6672   8.8190   0.0831  (Å; length 9.551)
c =   2.0322   2.7638  11.9752  (Å; length 12.457)
element  fractional position   moment (μB)
Mn       0.5619 0.7400 0.9273  +4.07
Mo       0.2140 0.4927 0.0615  -0.94
Mo       0.3007 0.1412 0.5248  -1.11
Mo       0.8924 0.7845 0.9796  +1.71
Mo       0.6534 0.8986 0.4309  +1.04
Mo       0.2314 0.1571 0.0395  +1.71
Mo       0.3262 0.7819 0.5506  +1.72
Mo       0.8608 0.4516 0.9803  -1.03
Mo       0.6637 0.5545 0.4531  -1.01
Mo       0.3211 0.4490 0.5664  -0.48
Mo       0.8744 0.1273 0.9674  +1.12
Eu       0.5579 0.1883 0.1787  +5.89
Eu       0.5968 0.7977 0.1880  +5.91
The search's lowest state had opposed moments. At least one of them, on Mo, is too small in this relaxed state to count among these spins, so every order below may lie above a state that keeps it.

Collinear spin orders in r²SCAN+U, polymorph S414: the lowest 14 of 38, each against parallel spins in its own supercell (rows of the matrix on the primitive cell)
supercell    spins                       above parallel (meV a primitive cell)  gap (eV)
100/010/001  uuddudddudduu               -409.884                               0.96
100/010/001  uuudduuddudud               -353.579                               0.90
200/010/001  uddduddduddudduuuuuuuddudd  -346.019                               0.89
200/010/001  uddddddduududduuuuuuuddudu  -319.111                               0.86
100/020/001  uuudududdduuuuudddddduuuuu  -314.672                               0.93
100/020/001  uuudududdduuduudddddduuuuu  -313.141                               0.93
100/010/001  uudduuudduuud               -312.789                               0.86
100/010/001  udduuuuddddud               -312.180                               0.99
100/010/001  uuuduuudddddu               -309.934                               0.87
100/010/001  uddudddduuuuu               -276.974                               0.82
100/010/001  uuddududuuddd               -274.962                               0.92
100/010/001  udduudduuduud               -269.070                               0.95
100/010/001  udduuuudududd               -263.803                               0.94
100/010/001  udduuuuduuddu               -259.752                               0.96

The order that is called the lowest from here on, polymorph S414
uuddudddudduu in 100/010/001


Our DFT code, HSE06, polymorph S414, the lowest order, run in supercell 100/010/001
Crystal: 60 atoms, lattice volume = 849.190 Å³
Magnetization: 7.0000 μB (279.0000 up, 272.0000 down)
Absolute magnetization: 40.7319 μB (∫|ρ↑−ρ↓|, with the PAW one-centre terms)
E sigma→0 (E₀):  -191826.901681 eV

Our DFT code, HSE06, polymorph S414, a rival (uuudduuddudud in 100/010/001), run in supercell 100/010/001
Crystal: 60 atoms, lattice volume = 849.190 Å³
Magnetization: 5.0000 μB (278.0000 up, 273.0000 down)
Absolute magnetization: 40.8343 μB (∫|ρ↑−ρ↓|, with the PAW one-centre terms)
E sigma→0 (E₀):  -191826.932957 eV

That rival above the lowest order, polymorph S414. It is the closest among the orders that fit one supercell with the lowest, kept their moments before the hybrid and differ from it in the fitted pairs' alignments. The hybrid's difference is rounded to a hundredth of a meV
functional  meV a primitive cell
r²SCAN+U    56.305
HSE06       -31.280



The lowest order after its own relaxation in r²SCAN+U+D4, polymorph S414
state         atoms  volume (Å³ an atom)  space group  E (eV)        gap (eV)  moments (μB)
lowest order  60     14.134               P1           -192090.2034  0.958     Mn +4.05 Mo |m| 0.01 to 1.73 Eu +5.90,+5.91



Our DFT code, the lowest of the runs with spin–orbit coupling, polymorph S414. Fully relativistic potentials give this energy a zero of its own.
  R²SCAN+U gives a shell that isn't half full too little orbital moment, in an f shell by several times, so its orbital and total
  moments here are unreliable
Magnetization: |M| = 10.9537 μB,  M = (+10.9537, +0.0053, -0.0084) μB
E sigma→0 (E₀):  -191733.853653 eV
--- Hubbard shell moments (per corrected site; Tr N in electrons; μ in μ_B) ---
  shell 0 (Mn): Tr N=5.2443  μ_S=(+4.6462, +0.0000, -0.0000)  μ_L=(+0.0001, -0.0009, +0.0009)  μ=(+4.6463, -0.0009, +0.0009)
  shell 1 (Mo): Tr N=4.1388  μ_S=(+1.8261, +0.0006, -0.0014)  μ_L=(-0.0317, +0.0218, +0.0299)  μ=(+1.7944, +0.0224, +0.0284)
  shell 2 (Mo): Tr N=4.1711  μ_S=(+1.7990, +0.0003, -0.0006)  μ_L=(-0.0728, -0.0204, -0.0131)  μ=(+1.7261, -0.0201, -0.0138)
  shell 3 (Mo): Tr N=4.0455  μ_S=(-1.8132, +0.0002, -0.0027)  μ_L=(+0.0973, +0.0206, +0.0322)  μ=(-1.7159, +0.0208, +0.0295)
  shell 4 (Mo): Tr N=4.3676  μ_S=(-2.6867, +0.0003, -0.0003)  μ_L=(+0.0696, +0.0013, -0.0049)  μ=(-2.6171, +0.0016, -0.0052)
  (the other shells' lines are left out)

Our DFT code, high-frequency dielectric response in HSE06, polymorph S414
The run left the spins that it started with, so it sets no share of exact exchange, and the final method is HSE06+D4.



Our DFT code, HSE06+D4, polymorph S414: the lowest order once more, with slower mixing and whole bands filled, since none of the final hybrid runs ended in it. It is on the structure that r²SCAN+U+D4 relaxed, at 500 eV and on a 2×2×1 k-mesh
Crystal: 60 atoms, lattice volume = 848.031 Å³
Magnetization: 7.0000 μB (279.0000 up, 272.0000 down)
Absolute magnetization: 40.7534 μB (∫|ρ↑−ρ↓|, with the PAW one-centre terms)
E sigma→0 (E₀):  -191841.231995 eV
gap on that mesh (eV): 0.716
element  moment in r²SCAN+U (μB)  in HSE06 (μB)
Mn       +4.05                    +3.96
Mo       +0.95                    +0.87
Mo       -1.12                    -1.07
Mo       -1.72                    -1.61
Mo       +1.03                    +0.96
Mo       -1.72                    -1.65
Mo       -1.73                    -1.65
Mo       -1.07                    -1.03
Mo       +1.03                    +0.97
Mo       -0.52                    -0.49
Mo       -1.11                    -1.08
Eu       +5.90                    +5.95
Eu       +5.91                    +5.98

Starting structure, polymorph S467, from a relaxation in r²SCAN+rVV10 that didn't meet its tolerances
atoms  volume (Å³ an atom)
60     13.017

Our DFT code, linear response in r²SCAN+U, polymorph S467, in a first state, with U in = Eu 4.0 eV, Mn 4.0 eV, Mo 4.0 eV, cell repeated 1×1×1
Crystal: 60 atoms, lattice volume = 781.031 Å³
Mn (atom 36 and its equivalents): n₀ = 5.2257, χ₀ = -0.0627 eV⁻¹, χ = -0.0498 eV⁻¹, U = 4.124 eV
Mo (atom 39 and its equivalents): n₀ = 4.3305, χ₀ = -0.5126 eV⁻¹, χ = -0.1818 eV⁻¹, U = 3.474 eV
Mo (atom 40 and its equivalents): n₀ = 4.1170, χ₀ = -0.5222 eV⁻¹, χ = -0.1842 eV⁻¹, U = 3.506 eV
Mo (atom 41 and its equivalents): n₀ = 4.3812, χ₀ = -0.4326 eV⁻¹, χ = -0.1704 eV⁻¹, U = 3.504 eV
Mo (atom 42 and its equivalents): n₀ = 4.2432, χ₀ = -0.6502 eV⁻¹, χ = -0.1748 eV⁻¹, U = 3.879 eV
Mo (atom 43 and its equivalents): n₀ = 4.2944, χ₀ = -0.5029 eV⁻¹, χ = -0.1821 eV⁻¹, U = 3.425 eV
Mo (atom 44 and its equivalents): n₀ = 4.4438, χ₀ = -0.5027 eV⁻¹, χ = -0.1804 eV⁻¹, U = 3.540 eV
Mo (atom 45 and its equivalents): n₀ = 4.2948, χ₀ = -0.5973 eV⁻¹, χ = -0.1812 eV⁻¹, U = 3.791 eV
Mo (atom 46 and its equivalents): n₀ = 4.3977, χ₀ = -0.6137 eV⁻¹, χ = -0.1855 eV⁻¹, U = 3.684 eV
Mo (atom 47 and its equivalents): n₀ = 4.1930, χ₀ = -0.5287 eV⁻¹, χ = -0.1829 eV⁻¹, U = 3.568 eV
Mo (atom 48 and its equivalents): n₀ = 4.2538, χ₀ = -0.6120 eV⁻¹, χ = -0.1736 eV⁻¹, U = 3.810 eV
Mo (atom 49 and its equivalents): n₀ = 4.2424, χ₀ = -0.5153 eV⁻¹, χ = -0.1833 eV⁻¹, U = 3.495 eV
Mo (atom 50 and its equivalents): n₀ = 4.2383, χ₀ = -0.5975 eV⁻¹, χ = -0.1865 eV⁻¹, U = 3.627 eV
Eu (atom 51 and its equivalents): n₀ = 6.3406, χ₀ = -1.6739 eV⁻¹, χ = -0.1406 eV⁻¹, U = 6.337 eV
Eu (atom 52 and its equivalents): n₀ = 6.4767, χ₀ = -3.0826 eV⁻¹, χ = -0.1404 eV⁻¹, U = 6.662 eV

Our DFT code, linear response in r²SCAN+U, polymorph S467, in the lowest state of the search below, with U in = Eu 6.5 eV, Mn 4.12 eV, Mo 3.61 eV, cell repeated 1×1×1
Crystal: 60 atoms, lattice volume = 781.031 Å³
The response gave no U.



Occupation-matrix control in r²SCAN+U, polymorph S467, Mn with 5 electrons: 5 of 5 starts converged (the shell has 1 high-spin filling), and the lowest 5 are listed. Heights are counted from the state that the search began with, which lies below them all
start                        above lowest (eV an ion)  gap (eV)  moments (μB)
↑ z2 xz yz x2-y2 xy, ↓ none  0.5607                    0.09      Mn +4.07 Mo |m| 0.12 to 1.23 Eu +5.95,+6.32
↑ xz yz x2-y2 xy, ↓ xz       2.3338                    0.06      Mn +2.50 Mo |m| 0.10 to 1.22 Eu +5.95,+6.29
↑ xz yz x2-y2 xy, ↓ xy       2.3338                    0.06      Mn +2.50 Mo |m| 0.10 to 1.22 Eu +5.95,+6.29
↑ xz yz xy, ↓ xz yz          2.6738                    0.10      Mn +0.87 Mo |m| 0.12 to 1.21 Eu +5.94,+6.34
↑ xz yz xy, ↓ xz xy          2.7637                    0.07      Mn +0.87 Mo |m| 0.10 to 1.23 Eu +5.95,+6.28

Occupation-matrix control in r²SCAN+U, polymorph S467, Mo with 1 electrons on six of the cell's twelve Mo ions, over which the whole cell's energy is shared, while the others start as they last ended: 5 of 5 starts converged (the shell has 5 high-spin fillings), and the lowest 5 are listed
start            above lowest (eV an ion)  gap (eV)  moments (μB)
↑ yz, ↓ none     0.0000                    0.10      Mn +4.07 Mo |m| 0.13 to 1.23 Eu +5.94,+6.29
↑ z2, ↓ none     0.0915                    0.12      Mn +4.07 Mo |m| 0.12 to 1.21 Eu +5.94,+6.39
↑ x2-y2, ↓ none  0.0922                    0.12      Mn +4.07 Mo |m| 0.23 to 1.21 Eu +5.94,+6.39
↑ xy, ↓ none     0.1372                    0.06      Mn +4.07 Mo |m| 0.06 to 1.24 Eu +5.96,+6.30
↑ xz, ↓ none     0.1898                    0.02      Mn +4.07 Mo |m| 0.14 to 1.25 Eu +6.03,+6.36

Occupation-matrix control in r²SCAN+U, polymorph S467, Mo with 2 electrons on six of the cell's twelve Mo ions, over which the whole cell's energy is shared, while the others start as they last ended: 12 of 12 starts converged (the shell has 10 high-spin fillings), and the lowest 10 are listed
start               above lowest (eV an ion)  gap (eV)  moments (μB)
↑ xy, ↓ xy          0.0000                    0.61      Mn +4.05 Mo |m| 0.10 to 0.98 Eu +6.65,+6.66
↑ yz, ↓ yz          0.0208                    0.57      Mn +4.07 Mo |m| 0.10 to 0.99 Eu +6.64,+6.67
↑ z2 xz, ↓ none     0.0689                    0.08      Mn +4.07 Mo |m| 0.10 to 1.16 Eu +6.02,+6.60
↑ xz x2-y2, ↓ none  0.0689                    0.08      Mn +4.07 Mo |m| 0.10 to 1.15 Eu +6.02,+6.61
↑ z2 x2-y2, ↓ none  0.0910                    0.56      Mn +4.07 Mo |m| 0.23 to 0.99 Eu +6.65,+6.67
↑ yz x2-y2, ↓ none  0.0924                    0.04      Mn +4.06 Mo |m| 0.13 to 1.01 Eu +6.16,+6.52
↑ xz yz, ↓ none     0.0947                    0.09      Mn +4.07 Mo |m| 0.12 to 1.24 Eu +5.95,+6.26
↑ z2 yz, ↓ none     0.1468                    0.49      Mn +4.07 Mo |m| 0.01 to 0.84 Eu +6.65,+6.67
↑ yz xy, ↓ none     0.1702                    0.05      Mn +4.07 Mo |m| 0.13 to 1.28 Eu +6.13,+6.62
↑ xz xy, ↓ none     0.1735                    0.11      Mn +4.07 Mo |m| 0.10 to 1.22 Eu +5.94,+6.37

Occupation-matrix control in r²SCAN+U, polymorph S467, Eu with 6 electrons: 12 of 12 starts converged (its two orbital bases give 11 distinct high-spin fillings), and the lowest 10 are listed. Heights are counted from the state that the search began with, which lies below them all
start                                              above lowest (eV an ion)  gap (eV)  moments (μB)
↑ x3 y3 z3 x(y2-z2) y(z2-x2) z(x2-y2) xyz, ↓ none  0.0021                    0.10      Mn +4.07 Mo |m| 0.12 to 1.24 Eu +5.94,+6.26
↑ x3 y3 z3 x(y2-z2) y(z2-x2) z(x2-y2), ↓ none      0.2803                    0.09      Mn +4.07 Mo |m| 0.12 to 1.23 Eu +5.95,+6.32
↑ x3 y3 z3 y(z2-x2) z(x2-y2) xyz, ↓ none           0.3010                    0.11      Mn +4.07 Mo |m| 0.12 to 1.22 Eu +5.93,+6.34
↑ x3 z3 x(y2-z2) y(z2-x2) z(x2-y2) xyz, ↓ none     0.3227                    0.06      Mn +4.07 Mo |m| 0.12 to 1.25 Eu +5.96,+6.27
↑ x3 y3 x(y2-z2) y(z2-x2) z(x2-y2) xyz, ↓ none     0.3227                    0.06      Mn +4.07 Mo |m| 0.12 to 1.25 Eu +5.96,+6.27
↑ z3 xz2 yz2 z(x2-y2) xyz x(x2-3y2), ↓ none        0.3227                    0.06      Mn +4.07 Mo |m| 0.12 to 1.25 Eu +5.96,+6.27
↑ z3 xz2 z(x2-y2) xyz x(x2-3y2) y(3x2-y2), ↓ none  0.3227                    0.06      Mn +4.07 Mo |m| 0.12 to 1.25 Eu +5.96,+6.27
↑ y3 z3 x(y2-z2) y(z2-x2) z(x2-y2) xyz, ↓ none     0.3227                    0.06      Mn +4.07 Mo |m| 0.12 to 1.25 Eu +5.96,+6.27
↑ z3 xz2 yz2 z(x2-y2) xyz y(3x2-y2), ↓ none        0.3227                    0.06      Mn +4.07 Mo |m| 0.12 to 1.25 Eu +5.96,+6.27
↑ x3 y3 z3 x(y2-z2) z(x2-y2) xyz, ↓ none           0.3227                    0.06      Mn +4.07 Mo |m| 0.12 to 1.25 Eu +5.96,+6.27

U-ramping in r²SCAN+U, polymorph S467
share of U  E (eV)         gap (eV)
0           -192127.88778  0.011
0.1         -192122.6192   0.009
0.2         -192117.38616  0.0
0.4         -192107.06963  0.002
0.6         -192096.95048  0.003
0.8         -192087.02827  0.013
1           -192077.89751  0.084

The routes to the ground state at that U, polymorph S467. Each is named for its start, which the run is free to leave. The fillings tried have the nominal charge's count of electrons, or one within an electron of it. Where none of them beat the state that the search began with, an element's lowest filling is that state's
route                          E (eV)         gap (eV)  moments (μB)
lowest of all                  -192077.89751  0.084     Mn +4.05 Mo |m| 0.10 to 1.15 Eu +6.02,+6.60
each element's lowest filling  -192077.06994  0.571     Mn +4.07 Mo |m| 0.13 to 0.99 Eu +6.65,+6.66
Our code's search              -192077.88591  0.083     Mn +4.05 Mo |m| 0.08 to 1.15 Eu +6.01,+6.59
U-ramping                      -192077.89751  0.084     Mn +4.05 Mo |m| 0.10 to 1.15 Eu +6.02,+6.60

Unlike fillings after relaxation of the cell and atoms in r²SCAN+U+D4, polymorph S467. The spin orders are calculated on filling 2
state      atoms  volume (Å³ an atom)  space group  E (eV)         gap (eV)  moments (μB)
filling 1  60     13.893               P1           -192090.21194  0.628     Mn +4.22 Mo |m| 0.00 to 1.75 Eu +5.88,+6.74
filling 2  60     13.931               P1           -192090.48823  0.605     Mn +4.20 Mo |m| 0.00 to 1.75 Eu +5.89,+6.75

The same in HSE06+D4, polymorph S467
state      E (eV)         gap (eV)  moments (μB)
filling 2  -191842.32044  0.347     Mn +4.16 Mo |m| 0.00 to 1.67 Eu +6.05,+6.64
filling 1  -191842.14176  0.348     O |m| 0.00 to 0.11 Mn +4.16 Mo |m| 0.00 to 1.67 Eu +6.05,+6.62

The primitive cell to which the supercells and wavevectors below refer, and its spins, polymorph S467
a =   8.0791   0.0747  -0.0682  (Å; length 8.080)
b =   3.7400   8.8877   0.0459  (Å; length 9.643)
c =   0.9434   3.0193  11.7049  (Å; length 12.125)
element  fractional position   moment (μB)
Mn       0.5279 0.8684 0.1245  +4.20
Mo       0.1944 0.4960 0.0715  -0.45
Mo       0.3368 0.1172 0.5567  +1.70
Mo       0.8390 0.8213 0.9733  +1.09
Mo       0.6505 0.8858 0.4528  -1.02
Mo       0.1820 0.1819 0.0490  +1.75
Mo       0.3329 0.7753 0.5744  -1.00
Mo       0.8253 0.4931 0.9756  +1.06
Mo       0.6669 0.5410 0.4700  +1.10
Mo       0.3305 0.4590 0.5597  +1.04
Mo       0.8315 0.1606 0.9714  -0.99
Eu       0.5820 0.1487 0.2008  +5.89
Eu       0.5768 0.5068 0.2016  +6.75
The search's lowest state had opposed moments. At least one of them, on Mo, is too small in this relaxed state to count among these spins, so every order below may lie above a state that keeps it.

Collinear spin orders in r²SCAN+U, polymorph S467: the lowest 14 of 38, each against parallel spins in its own supercell (rows of the matrix on the primitive cell)
supercell    spins          above parallel (meV a primitive cell)  gap (eV)
100/010/001  ududduudduddd  -197.643                               0.56
100/010/001  uuudduuduuduu  -189.305                               0.55
100/010/001  uduudduuduudd  -184.635                               0.51
100/010/001  uuuddduuududd  -164.905                               0.65
100/010/001  ududddddduuuu  -164.643                               0.57
100/010/001  uuuddduuududu  -145.610                               0.64
100/010/001  ududdddduduuu  -144.664                               0.65
100/010/001  uuudddddududd  -140.164                               0.64
100/010/001  uuududduududu  -114.531                               0.62
100/010/001  udduudduuduuu  -109.733                               0.49
100/010/001  uudduuddududd  -107.365                               0.50
100/010/001  ududududuuduu  -106.912                               0.49
100/010/001  uudduduuduudd  -105.732                               0.61
100/010/001  uuududduuduuu  -101.243                               0.62


Heisenberg fit, E = −Σ J s·s′ over pairs of unit spins within 7.0 Å, polymorph S467: 38 orders, rms energy 107.281 meV, rms miss of an order that is left out 88.947 meV
pair   distance (Å)  pairs a cell  J (meV)         error (meV)
Eu–Eu  3.44–3.44     1             not determined
Eu–Eu  6.20–6.20     1             not determined
Eu–Mn  3.23–3.27     2             not determined
Eu–Mn  6.59–6.63     2             not determined
Eu–Mo  3.28–3.33     3             not determined
Eu–Mo  3.51–3.70     4             not determined
Eu–Mo  4.52–4.69     6             not determined
Eu–Mo  5.09–5.17     3             not determined
Eu–Mo  5.55–5.73     5             not determined
Eu–Mo  5.77–5.94     5             not determined
Eu–Mo  6.00–6.11     2             not determined
Eu–Mo  6.78–6.95     8             not determined
Mn–Mo  2.96–2.96     1             not determined
Mn–Mo  3.16–3.16     1             not determined
Mn–Mo  4.23–4.41     3             not determined
Mn–Mo  4.43–4.43     1             not determined
Mn–Mo  5.26–5.45     4             not determined
Mn–Mo  5.51–5.51     1             not determined
Mn–Mo  6.18–6.36     4             not determined
Mn–Mo  6.74–6.88     2             not determined
Mn–Mo  6.96–6.99     2             not determined
Mo–Mo  3.09–3.29     14            -3.506          1.333
Mo–Mo  3.29–3.30     2             not determined
Mo–Mo  5.14–5.30     6             not determined
Mo–Mo  5.39–5.56     9             not determined
Mo–Mo  5.71–5.84     3             not determined
Mo–Mo  5.96–6.15     12            not determined
Mo–Mo  6.19–6.36     9             not determined
Mo–Mo  6.39–6.58     12            not determined
Mo–Mo  6.74–6.94     14            not determined
Mo–Mo  6.96–6.97     3             not determined

Our DFT code, HSE06, polymorph S467, the lowest order, run in supercell 100/010/001
Crystal: 60 atoms, lattice volume = 835.876 Å³
Magnetization: -9.0000 μB (271.0000 up, 280.0000 down)
Absolute magnetization: 41.0874 μB (∫|ρ↑−ρ↓|, with the PAW one-centre terms)
E sigma→0 (E₀):  -191827.983936 eV

Our DFT code, HSE06, polymorph S467, a rival (uuudduuduuduu in 100/010/001), run in supercell 100/010/001
Crystal: 60 atoms, lattice volume = 835.876 Å³
Magnetization: 23.0000 μB (287.0000 up, 264.0000 down)
Absolute magnetization: 41.0395 μB (∫|ρ↑−ρ↓|, with the PAW one-centre terms)
E sigma→0 (E₀):  -191827.903452 eV

That rival above the lowest order, polymorph S467. It is the closest among the orders that fit one supercell with the lowest, kept their moments before the hybrid and differ from it in the fitted pairs' alignments. The hybrid's difference is rounded to a hundredth of a meV
functional  meV a primitive cell
r²SCAN+U    8.338
HSE06       80.480

No Monte Carlo for polymorph S467, as the fit doesn't determine the couplings: it misses an order that is left out by over two fifths of the rms energy
range of the orders' energies, a spin, over k_B (K): 306

The lowest order after its own relaxation in r²SCAN+U+D4, polymorph S467
state         atoms  volume (Å³ an atom)  space group  E (eV)        gap (eV)  moments (μB)
lowest order  60     13.93                P1           -192090.6856  0.529     Mn +4.20 Mo |m| 0.00 to 1.76 Eu -5.90,-6.74



Our DFT code, the lowest of the runs with spin–orbit coupling, polymorph S467. Fully relativistic potentials give this energy a zero of its own.
  R²SCAN+U gives a shell that isn't half full too little orbital moment, in an f shell by several times, so its orbital and total
  moments here are unreliable
Magnetization: |M| = 8.9457 μB,  M = (-6.3274, +0.0022, -6.3238) μB
E sigma→0 (E₀):  -191734.068132 eV
--- Hubbard shell moments (per corrected site; Tr N in electrons; μ in μ_B) ---
  shell 0 (Mn): Tr N=5.2053  μ_S=(+3.3366, +0.0001, +3.3366)  μ_L=(+0.0009, -0.0000, +0.0007)  μ=(+3.3375, +0.0001, +3.3374)
  shell 1 (Mo): Tr N=4.1101  μ_S=(-1.2922, +0.0012, -1.2946)  μ_L=(-0.0034, -0.0201, +0.0429)  μ=(-1.2956, -0.0189, -1.2517)
  shell 2 (Mo): Tr N=3.9796  μ_S=(-0.6620, +0.0004, -0.6623)  μ_L=(+0.0309, +0.0065, +0.0371)  μ=(-0.6311, +0.0069, -0.6252)
  shell 3 (Mo): Tr N=4.3457  μ_S=(+1.9286, -0.0002, +1.9287)  μ_L=(-0.0555, +0.0038, -0.0546)  μ=(+1.8732, +0.0036, +1.8741)
  shell 4 (Mo): Tr N=4.1148  μ_S=(-1.3146, -0.0015, -1.3160)  μ_L=(+0.0559, -0.0137, +0.0866)  μ=(-1.2587, -0.0152, -1.2293)
  (the other shells' lines are left out)

Our DFT code, high-frequency dielectric response in HSE06, polymorph S467
The run left the spins that it started with, so it sets no share of exact exchange, and the final method is HSE06+D4.



Our DFT code, HSE06+D4, polymorph S467: the lowest order once more, with slower mixing and whole bands filled, since none of the final hybrid runs ended in it. It is on the structure that r²SCAN+U+D4 relaxed, at 500 eV and on a 2×2×1 k-mesh
It didn't reach self-consistency.
